# A search for the first reaction for F1-34: BaSrMo3PbO9

Its self-consistent runs, the preliminary ones and those for corrections included. Energies and band edges depend on the cutoff and k-points, and different programs and functionals share no zero
| Program | Functional | Cutoff (eV) | Cell | Å³/atom | k-points | Energy (eV) | Pressure (GPa) | Largest force (eV/Å) |
| --- | --- | --- | --- | --- | --- | --- | --- | --- |
| VASP | r2scan+rvv10 (spin) | 500 | Ba2Mo2O8 | 16.756 | 8 | −187.63380 |  | 0.0390 |
| VASP | r2scan+rvv10 | 600 | Ba2Mo2O8 | 16.477 | 5 | −187.66086 | −0.050 | 0.0133 |
| VASP | r2scan+rvv10 | 600 | Ba2Mo2O8 | 16.477 | 24 | −187.66140 | −0.041 | 0.0127 |
| VASP | r2scan+rvv10 (spin) | 500 | Sr4Mo20O32 | 11.743 | 6 | −919.89858 |  | 0.4016 |
| VASP | r2scan+rvv10 | 600 | Sr4Mo20O32 | 11.549 | 6 | −920.15971 | 0.028 | 0.0379 |
| VASP | r2scan+rvv10 | 600 | Sr4Mo20O32 | 11.549 | 22 | −920.16149 | 0.002 | 0.0405 |
| VASP | r2scan+rvv10 (spin) | 500 | Sr4Mo20O32 | 11.549 | 9 | −920.11505 |  | 0.0566 |
| VASP | r2scan+rvv10 | 500 | Sr4Mo20O32 | 11.549 | 9 | −920.11506 |  | 0.0590 |
| VASP | r2scan+rvv10 | 600 | Sr4Mo20O32 | 11.549 | 14 | −920.16128 | 0.003 | 0.0406 |
| VASP | r2scan+rvv10 (spin) | 500 | Sr2Mo2O8 | 14.609 | 14 | −172.21588 |  | 0.2178 |
| VASP | r2scan+rvv10 | 600 | Sr2Mo2O8 | 14.387 | 8 | −172.25520 | 0.133 | 0.0395 |
| VASP | r2scan+rvv10 | 600 | Sr2Mo2O8 | 14.387 | 44 | −172.25638 | 0.126 | 0.0397 |
| VASP | r2scan+rvv10 (spin) | 500 | Pt2Pb2 | 22.504 | 15 | −214.39998 |  | 0.0000 |
| VASP | r2scan+rvv10 | 600 | Pt2Pb2 | 21.994 | 15 | −214.43581 | −0.020 | 0.0000 |
| VASP | r2scan+rvv10 (spin) | 500 | Pt2Pb2 | 21.994 | 40 | −214.39639 |  | 0.0000 |
| VASP | r2scan+rvv10 | 500 | Pt2Pb2 | 21.994 | 40 | −214.39640 |  | 0.0000 |
| VASP | r2scan+rvv10 | 600 | Pt2Pb2 | 21.994 | 120 | −214.38439 | 0.142 | 0.0000 |
| VASP | r2scan+rvv10 (spin) | 500 | Pt2Pb8 | 27.845 | 6 | −548.29354 |  | 0.1603 |
| VASP | r2scan+rvv10 | 600 | Pt2Pb8 | 26.887 | 9 | −548.32491 | 0.018 | 0.0053 |
| VASP | r2scan+rvv10 | 600 | Pt2Pb8 | 26.887 | 30 | −548.24025 | 0.390 | 0.0469 |
| VASP | r2scan+rvv10 (spin) | 500 | Pb6Pt4 | 24.310 | 8 | −539.93219 |  | 0.1180 |
| VASP | r2scan+rvv10 | 600 | Pb6Pt4 | 23.967 | 10 | −540.02958 | 0.007 | 0.0121 |
| VASP | r2scan+rvv10 (spin) | 500 | Pb6Pt4 | 23.967 | 16 | −540.01904 |  | 0.1118 |
| VASP | r2scan+rvv10 | 500 | Pb6Pt4 | 23.967 | 16 | −540.01904 |  | 0.1124 |
| VASP | r2scan+rvv10 | 600 | Pb6Pt4 | 23.967 | 24 | −540.05409 | −0.033 | 0.0591 |
| VASP | r2scan+rvv10 (spin) | 500 | Ba3Sr1Mo4O16 | 16.220 | 10 | −367.44227 |  | 0.1132 |
| VASP | r2scan+rvv10 | 600 | Ba3Sr1Mo4O16 | 15.952 | 7 | −367.50173 | −0.049 | 0.0254 |
| VASP | r2scan+rvv10 | 600 | Ba3Sr1Mo4O16 | 15.952 | 36 | −367.50181 | −0.061 | 0.0257 |
